# Powder patterns and thermal motion: Ga2Sb5F21, polymorph S69

DFT here is VASP in r²SCAN+rVV10.

The nominal charges in Ga2Sb5F21 are Ga +3, Sb +3 and F -1.

Conventional cell of polymorph S69 at 300 K, from DFT's static cell and the learned potential's expansion by zero-point and thermal motion together
| Space group | a (Å) | b | c | α (°) | β | γ |
| --- | --- | --- | --- | --- | --- | --- |
| P1 | 4.741 | 9.084 | 21.541 | 102.6 | 91.7 | 98.3 |

Its highest X-ray peaks from 2θ = 3.1° to 70°, simulated for a wavelength of 1.5406 Å and lines 0.12° wide, each given by the reflection that adds the most at its top
| h k l | d (Å) | 2θ (°) | Peak's height (highest = 100) |
| --- | --- | --- | --- |
| 1 0 −3 | 4.009 | 22.16 | 31 |
| 0 2 −4 | 3.809 | 23.34 | 59 |
| 1 0 3 | 3.783 | 23.50 | 40 |
| 0 2 2 | 3.755 | 23.68 | 46 |
| 0 0 6 | 3.497 | 25.45 | 100 |
| 1 −2 0 | 3.477 | 25.60 | 54 |

Mean square displacements in S69 at 300 K, in the learned potential (Å²)
| F | Ga | Sb |
| --- | --- | --- |
| 0.0317 | 0.0117 | 0.0183 |

Limits and warnings
Texture, absorption, anomalous scattering and diffuse scattering are left out.
The peaks' angles have no error bar, since the learned potential's relaxed structure is too far from DFT's for their lines to be compared.
For these phonons DFT's structure of S69 was relaxed afresh in the learned potential, which changed it by 2.2% in volume and up to 0.31 Å in an atom's place. Only the thermal motion and expansion come from the result, which can differ from the search's structure too.
With the force constants interpolated between the supercell's own wave vectors, S69 has imaginary modes down to 0.65i THz, which are left out of any sum that meets them. At q = (−1/6, 0, 1/6) in the conventional cell's reciprocal axes, interpolation gives 0.65i THz, and a supercell that holds that wave vector gives 0.42 THz. So that mode is an artefact of the interpolation. False softness tends to overstate the atoms' thermal motion, and makes other values that hang on the lowest modes less sure.
In S69 52% of the rms force at 600 K isn't harmonic, so its values at that temperature and above are rough.
For Sb in S69 42% of the rms force isn't harmonic at 300 K, so that element's motion is rough from there.
No separate long-range electric term is added to the phonons, so the splitting of longitudinal from transverse optical modes is missing at Γ and rough near it.




Further known sources of error: the form of the fit or interpolation.